# The linear electro-optic effect: K2Tl2Ag2Sn9Au3Cl27, polymorph S6

The nominal charges in K2Tl2Ag2Sn9Au3Cl27 are K +1, Tl +1, Ag +1, Sn +2, Au +1 and Cl -1.

The modes are from r²SCAN+rVV10, and the response to a field from r²SCAN, in our DFT code.

A field changes the inverse of ε∞ by r times the field, which is the linear electro-optic effect. In a field too fast for the crystal to change its shape, r has two parts. The electrons' is −4d/n⁴ along a principal axis, from the second-harmonic tensor d that was calculated with the piezoelectricity. In pm/V, with the light's pairs xx, yy, zz, yz, xz and xy as rows and the field along x, y and z as columns, it is:

```
 0.035   0.275  -0.326
-0.134   0.483  -0.044
-0.091  -0.001   0.041
-0.129  -0.060  -0.003
-0.343  -0.137  -0.093
 0.273  -0.142  -0.128
```

The ions' part comes from modes that both carry a dipole p and have a Raman tensor R. A field E moves the mode by p·E/ω², which changes ε∞ by 4πR/V times that. The dipoles and tensors are those calculated for the infrared and Raman spectra. Each mode gives the following to r₂₂, the largest entry of the whole, and to its own largest entry, in pm/V:

| cm⁻¹ | Symmetry | Size of p (e/√amu) | Size of R (Å²/√amu) | To r₂₂ | Its largest |
| --- | --- | --- | --- | --- | --- |
| 15.7 | A | 0.1483 | 0.410 | 0.2212 | 2.7134 |
| 18.3 | A | 0.0797 | 0.377 | 0.0928 | 0.9865 |
| 19.3 | A | 0.0629 | 0.480 | 0.4455 | 0.6936 |
| 22.4 | A | 0.0207 | 0.477 | 0.0461 | 0.0975 |
| 23.4 | A | 0.0284 | 0.322 | -0.0053 | 0.0978 |
| 24.6 | A | 0.0432 | 0.352 | -0.0017 | 0.2054 |
| 25.9 | A | 0.1066 | 0.311 | 0.0727 | 0.3782 |
| 26.4 | A | 0.1086 | 0.374 | 0.0923 | 0.5914 |
| 28.1 | A | 0.0463 | 0.545 | 0.0246 | 0.3234 |
| 29.1 | A | 0.0455 | 0.535 | -0.0316 | 0.1860 |
| 29.7 | A | 0.0781 | 0.373 | -0.0623 | 0.3212 |
| 32.4 | A | 0.0587 | 0.390 | 0.0655 | 0.1479 |
| 33.3 | A | 0.0485 | 0.566 | 0.0122 | 0.2264 |
| 34.6 | A | 0.0737 | 0.520 | 0.0061 | 0.2749 |
| 35.8 | A | 0.0607 | 0.291 | -0.0084 | 0.1431 |
| 36.4 | A | 0.0842 | 0.485 | -0.0262 | 0.2682 |
| 37.4 | A | 0.0874 | 0.854 | 0.2016 | 0.5917 |
| 38.9 | A | 0.1075 | 0.505 | 0.2763 | 0.3499 |
| 40.2 | A | 0.1284 | 0.604 | 0.3505 | 0.4292 |
| 41.4 | A | 0.0658 | 0.696 | -0.0020 | 0.1904 |
| 42.5 | A | 0.1088 | 0.681 | 0.1075 | 0.3994 |
| 44.3 | A | 0.0789 | 0.803 | 0.2558 | 0.3528 |
| 44.6 | A | 0.0831 | 0.542 | -0.2485 | 0.2485 |
| 46.8 | A | 0.0516 | 0.878 | 0.0200 | 0.2241 |
| 48.1 | A | 0.1227 | 0.379 | -0.0286 | 0.2181 |
| 49.0 | A | 0.1611 | 0.553 | -0.0536 | 0.2221 |
| 50.3 | A | 0.0685 | 0.421 | -0.0078 | 0.0951 |
| 51.5 | A | 0.1520 | 0.852 | -0.1426 | 0.3776 |
| 52.4 | A | 0.0984 | 0.629 | -0.0286 | 0.1531 |
| 54.4 | A | 0.1750 | 0.956 | 0.4286 | 0.4286 |
| 54.6 | A | 0.0938 | 0.674 | 0.0644 | 0.1805 |
| 55.6 | A | 0.1134 | 0.689 | -0.1274 | 0.2002 |
| 56.9 | A | 0.0384 | 0.980 | -0.0679 | 0.0970 |
| 57.9 | A | 0.0194 | 0.726 | -0.0068 | 0.0319 |
| 59.8 | A | 0.0788 | 0.912 | 0.0753 | 0.1738 |
| 61.4 | A | 0.0970 | 1.038 | 0.0078 | 0.2112 |
| 64.3 | A | 0.1578 | 0.805 | 0.2194 | 0.2747 |
| 65.8 | A | 0.1263 | 1.028 | 0.2755 | 0.2755 |
| 66.7 | A | 0.0818 | 0.963 | 0.0107 | 0.1283 |
| 67.3 | A | 0.1005 | 0.729 | 0.0692 | 0.1442 |
| 69.1 | A | 0.0795 | 0.682 | -0.0018 | 0.0924 |
| 70.2 | A | 0.0870 | 0.928 | -0.1382 | 0.1382 |
| 71.2 | A | 0.1459 | 0.986 | -0.0056 | 0.3566 |
| 71.8 | A | 0.1719 | 0.700 | -0.0137 | 0.2601 |
| 73.6 | A | 0.1021 | 0.813 | 0.0033 | 0.1697 |
| 75.3 | A | 0.0933 | 1.012 | -0.0568 | 0.1079 |
| 76.7 | A | 0.2407 | 0.557 | -0.0798 | 0.1698 |
| 77.6 | A | 0.0603 | 1.343 | 0.0555 | 0.0916 |
| 80.3 | A | 0.1293 | 0.651 | 0.0145 | 0.1016 |
| 82.0 | A | 0.2205 | 1.147 | -0.0479 | 0.3017 |
| 83.7 | A | 0.1047 | 1.149 | -0.0245 | 0.1534 |
| 84.6 | A | 0.1487 | 0.665 | 0.0039 | 0.1049 |
| 86.4 | A | 0.1667 | 1.499 | -0.0506 | 0.2722 |
| 86.7 | A | 0.1692 | 0.958 | -0.2409 | 0.2409 |
| 89.2 | A | 0.0537 | 1.623 | -0.0489 | 0.0797 |
| 89.5 | A | 0.0863 | 0.733 | 0.0346 | 0.0771 |
| 92.2 | A | 0.1024 | 0.886 | 0.0051 | 0.0819 |
| 93.1 | A | 0.2355 | 0.724 | 0.0968 | 0.2302 |
| 94.5 | A | 0.1964 | 1.482 | 0.1734 | 0.2326 |
| 95.3 | A | 0.0752 | 0.888 | 0.0043 | 0.0412 |
| 97.9 | A | 0.0807 | 0.660 | 0.0176 | 0.0412 |
| 100.1 | A | 0.1725 | 1.531 | 0.0425 | 0.3492 |
| 102.8 | A | 0.1799 | 1.434 | -0.0031 | 0.2153 |
| 104.4 | A | 0.2379 | 1.142 | 0.0079 | 0.2363 |
| 105.2 | A | 0.1754 | 0.846 | -0.0033 | 0.1037 |
| 106.0 | A | 0.1254 | 0.932 | -0.0738 | 0.0738 |
| 107.1 | A | 0.2059 | 0.924 | 0.0261 | 0.1293 |
| 109.3 | A | 0.1947 | 1.041 | -0.0059 | 0.1372 |
| 111.6 | A | 0.1371 | 1.202 | -0.0232 | 0.1117 |
| 112.7 | A | 0.1548 | 0.811 | -0.0063 | 0.0978 |
| 115.0 | A | 0.0700 | 1.674 | -0.0065 | 0.0999 |
| 116.3 | A | 0.1570 | 1.464 | -0.0320 | 0.2241 |
| 118.0 | A | 0.1004 | 1.041 | -0.0515 | 0.0553 |
| 118.9 | A | 0.3429 | 0.649 | -0.0352 | 0.1417 |
| 121.1 | A | 0.1767 | 1.150 | 0.0262 | 0.1281 |
| 122.3 | A | 0.2752 | 2.803 | 0.3518 | 0.3518 |
| 124.7 | A | 0.1837 | 1.265 | 0.0230 | 0.0868 |
| 126.6 | A | 0.1183 | 1.161 | 0.0013 | 0.0685 |
| 127.5 | A | 0.1064 | 1.153 | 0.0146 | 0.0618 |
| 128.2 | A | 0.2311 | 1.315 | -0.0079 | 0.1623 |
| 130.0 | A | 0.1158 | 1.171 | -0.0057 | 0.0794 |
| 132.9 | A | 0.3318 | 2.283 | 0.1973 | 0.3305 |
| 133.6 | A | 0.0262 | 0.712 | -0.0018 | 0.0099 |
| 134.5 | A | 0.2673 | 1.312 | -0.0701 | 0.2540 |
| 138.5 | A | 0.2945 | 1.561 | 0.0341 | 0.2003 |
| 140.0 | A | 0.2240 | 1.481 | -0.0099 | 0.1065 |
| 141.0 | A | 0.0921 | 1.395 | -0.0522 | 0.0522 |
| 143.4 | A | 0.1822 | 1.363 | 0.0412 | 0.0860 |
| 149.2 | A | 0.2034 | 1.487 | -0.0123 | 0.1719 |
| 150.7 | A | 0.2744 | 1.798 | -0.0411 | 0.3117 |
| 152.6 | A | 0.0943 | 2.264 | 0.0245 | 0.0962 |
| 156.1 | A | 0.0331 | 1.131 | -0.0003 | 0.0124 |
| 157.4 | A | 0.1054 | 1.876 | 0.0253 | 0.0903 |
| 157.9 | A | 0.1199 | 1.421 | 0.0012 | 0.0757 |
| 161.4 | A | 0.1998 | 1.893 | -0.0230 | 0.0956 |
| 165.9 | A | 0.1118 | 1.484 | 0.0134 | 0.0678 |
| 170.3 | A | 0.2188 | 2.131 | -0.0587 | 0.1422 |
| 172.8 | A | 0.0795 | 2.831 | -0.0588 | 0.0627 |
| 175.8 | A | 0.0359 | 1.817 | -0.0056 | 0.0154 |
| 178.2 | A | 0.2926 | 1.744 | 0.0026 | 0.1076 |
| 185.4 | A | 0.1447 | 1.578 | 0.0526 | 0.0747 |
| 187.8 | A | 0.0757 | 2.249 | -0.0232 | 0.0232 |
| 188.4 | A | 0.2364 | 2.287 | 0.0527 | 0.1097 |
| 188.7 | A | 0.3040 | 1.246 | -0.0104 | 0.0856 |
| 193.4 | A | 0.2563 | 1.833 | -0.0358 | 0.0959 |
| 208.5 | A | 0.4700 | 0.792 | 0.0414 | 0.0456 |
| 212.4 | A | 0.5481 | 1.199 | -0.0001 | 0.2096 |
| 232.8 | A | 0.1959 | 1.581 | 0.0183 | 0.0659 |
| 252.3 | A | 0.6750 | 4.543 | 0.0037 | 0.7868 |
| 256.4 | A | 0.4524 | 4.049 | 0.1810 | 0.2233 |
| 264.9 | A | 0.6189 | 3.972 | 0.1039 | 0.3060 |
| 265.4 | A | 0.6823 | 2.430 | -0.0529 | 0.1826 |
| 271.2 | A | 0.3897 | 0.919 | -0.0107 | 0.0259 |
| 273.9 | A | 0.1521 | 2.746 | 0.0058 | 0.0567 |
| 276.5 | A | 0.2766 | 1.843 | 0.0161 | 0.0384 |
| 281.8 | A | 0.2161 | 2.628 | -0.0053 | 0.0453 |
| 282.3 | A | 0.6575 | 4.605 | -0.2838 | 0.3462 |
| 285.6 | A | 0.5680 | 2.716 | 0.0710 | 0.1672 |
| 287.7 | A | 0.3809 | 3.691 | 0.0171 | 0.1641 |
| 289.0 | A | 0.5802 | 3.548 | -0.0231 | 0.2305 |
| 292.2 | A | 0.4359 | 1.793 | -0.0320 | 0.0485 |
| 295.6 | A | 0.3495 | 2.754 | -0.0399 | 0.0717 |
| 300.1 | A | 0.5569 | 4.057 | -0.1148 | 0.2266 |
| 300.9 | A | 0.4563 | 2.112 | -0.1162 | 0.1162 |
| 307.6 | A | 0.5858 | 3.368 | -0.0096 | 0.1927 |
| 310.4 | A | 0.2053 | 3.065 | 0.0223 | 0.0491 |
| 315.7 | A | 0.5829 | 4.549 | 0.0015 | 0.3110 |
| 319.9 | A | 0.4057 | 2.158 | 0.0018 | 0.0486 |
| 321.7 | A | 0.3561 | 7.771 | 0.3056 | 0.3056 |
| 329.3 | A | 0.3677 | 6.723 | 0.2027 | 0.2122 |
| 336.9 | A | 0.1518 | 8.005 | 0.0525 | 0.0939 |
| 342.0 | A | 0.2837 | 9.768 | 0.0205 | 0.2333 |

Together with the electrons' part, the tensor at zero strain is:

```
-2.141   1.977  -0.064
-1.965   3.433  -0.147
 1.835  -2.921   0.797
-0.130  -1.091   0.323
-1.887   0.077   0.046
 1.839  -1.168  -0.227
```

So r₂₂ is 0.483 from the electrons plus 2.950 from the ions, or 3.433 pm/V. The estimate for d gives an error under 0.001, an error of 0.244 Å² in each atom's Raman slopes 0.179, the tests of the frequencies 0.024 and the error of ε∞ 0.005, which is 0.181 in quadrature. A slow field also strains the crystal, which adds a part that isn't included. The light's frequency is taken as zero.

The error bars are numerical, and rounded up. They leave out the functional's own error, which is usually the larger, and all effects of temperature.
